# Thermodynamic integration for S6: PtPb3Cl10

Its self-consistent runs, the preliminary ones and those for corrections included. Energies and band edges depend on the cutoff and k-points, and different programs and functionals share no zero
| Program | Functional | Cutoff (eV) | Cell | Å³/atom | k-points | Energy (eV) | Pressure (GPa) | Largest force (eV/Å) |
| --- | --- | --- | --- | --- | --- | --- | --- | --- |
| VASP | r2scan+rvv10 | 600 | Pb6Pt2Cl20 | 26.602 | 7 | −582.69140 | 0.100 | 0.0188 |
| VASP | r2scan+rvv10 | 600 | Pb6Pt2Cl20 | 26.886 | 3 | −580.46255 | 1.085 | 3.4130 |
| VASP | r2scan+rvv10 | 600 | Pb12Pt4Cl40 | 28.544 | 2 | −1159.47211 | −0.723 | 3.5172 |
| VASP | r2scan+rvv10 | 600 | Pb12Pt4Cl40 | 35.621 | 2 | −1152.06561 | −0.257 | 2.6678 |
| VASP | r2scan+rvv10 | 600 | Pb12Pt4Cl40 | 26.973 | 3 | −1164.17025 | 0.155 | 1.3542 |
| VASP | r2scan+rvv10 | 600 | Pb6Pt2Cl20 | 30.329 | 3 | −577.62839 | −0.737 | 2.9568 |
| VASP | r2scan+rvv10 | 600 | Pb12Pt4Cl40 | 32.270 | 2 | −1153.76774 | −1.078 | 3.1468 |
| VASP | r2scan+rvv10 | 600 | Pb12Pt4Cl40 | 28.016 | 2 | −1160.76078 | −0.290 | 2.4846 |
| VASP | r2scan+rvv10 | 600 | Pb12Pt4Cl40 | 27.943 | 3 | −1162.42975 | −0.861 | 2.0122 |
| VASP | r2scan+rvv10 | 600 | Pb6Pt2Cl20 | 36.103 | 3 | −576.66738 | −1.119 | 2.2790 |
| VASP | r2scan+rvv10 | 600 | Pb12Pt4Cl40 | 28.136 | 2 | −1163.01527 | −1.259 | 2.2212 |
| VASP | r2scan+rvv10 | 600 | Pb12Pt4Cl40 | 26.819 | 2 | −1163.88983 | −0.056 | 1.2355 |
| VASP | r2scan+rvv10 | 600 | Pb12Pt4Cl40 | 26.691 | 3 | −1163.30326 | 0.300 | 1.9073 |
| VASP | r2scan+rvv10 | 600 | Pb6Pt2Cl20 | 38.997 | 3 | −574.32912 | −0.949 | 3.5546 |
